# Charges and bonding: Th4Sc2Pd2O13, polymorph S3

Calculated with VASP (r²SCAN+rVV10, r²SCAN and HSE06).

The nominal charges in Th4Sc2Pd2O13 are Th +4, Sc +3, Pd +2 and O -2.

Charges and bonding of Th4Sc2Pd2O13 in polymorph S3
Structure: S3 (P1), 42 atoms
Method: Bader basins of the density in r²SCAN with rVV10, by critic2

Bader charges (e) and basin volumes (Å³), as each element's mean (± is the change with lighter settings and to HSE06, and at least 0.01)
Th: +2.77 ± 0.06, nominal charge +4, volume 17.3, sites from +2.76 to +2.78
Sc: +2.06 ± 0.05, nominal charge +3, volume 8.9, sites from +2.04 to +2.07
Pd: +0.84 ± 0.03, nominal charge +2, volume 16.3, sites from +0.82 to +0.87
O: -1.30 ± 0.03, nominal charge -2, volume 13.1, sites from -1.40 to -0.94
Nominal charges are assumed with the formula, for every polymorph alike, and need not be this structure's oxidation states

Hirshfeld charges (e), as each element's mean
Th +0.60, Sc +0.47, Pd +0.55, O -0.34

Least density on the line between neighbours (e/Å³), as a mean, with their mean distance and the ELF there
Pd–O: 0.71 at 2.03 Å, ELF 0.21
Sc–O: 0.48 at 2.12 Å, ELF 0.15
Th–O: 0.46 at 2.42 Å, ELF 0.22
Pd–Pd: 0.22 at 2.88 Å, ELF 0.12
Sc–Pd: 0.18 at 2.82 Å, ELF 0.06

Range of the smooth density's electrostatic energy at the nuclei, among each element's sites (eV; not core levels: no exchange, correlation or one-centre terms)
Th 0.47, Sc 0.17, Pd 0.42, O 1.53

Wall time and hardware
Rough PBE steps, only to start the orbitals (for the charges), in VASP at 600 eV, 42 atoms of S3 (P1), 12 k-points, 222 bands: 591 s on 16 CPU cores (AMD EPYC)
r²SCAN+rVV10, self-consistent (for the charges), in VASP at 600 eV, 42 atoms of S3 (P1), 12 k-points, 222 bands: 1462 s on 16 CPU cores (AMD EPYC)
r²SCAN+rVV10, ELF of converged orbitals (for the charges), in VASP at 600 eV, 42 atoms of S3 (P1), 12 k-points, 224 bands: 16 s on 16 CPU cores (AMD EPYC)
Rough PBE steps, only to start the orbitals (for the charges' error bars; the 2 starts that it took to settle the electrons), in VASP at 500 eV, 42 atoms of S3 (P1), 2 k-points, 224 bands: 170 s on 16 CPU cores (AMD EPYC)
r²SCAN, self-consistent (for the charges' error bars; the 2 passes that it took to settle the electrons), in VASP at 500 eV, 42 atoms of S3 (P1), 2 k-points, 224 bands: 654 s on 16 CPU cores (AMD EPYC)
HSE06, self-consistent from converged r²SCAN orbitals (for the charges' error bars), in VASP at 500 eV, 42 atoms of S3 (P1), 2 k-points, 200 bands: 986 s on 16 CPU cores (AMD EPYC)
Bader basins in critic2, 42 atoms of S3 (P1), grid 60×160×200: 7.0 s with 16 CPU threads (AMD EPYC)
Hirshfeld charges in critic2, 42 atoms of S3 (P1), grid 60×160×200: 14.5 s with 16 CPU threads (AMD EPYC)
